# Phonons of Ti5Ge4 in DFT: BaTi4Ge8

Calculated with VASP (r²SCAN+rVV10) and phonopy.

## The displacements

| Run | Atom | Displacement (Å) | Energy above the undisplaced cell (meV) | Restoring force over displacement (eV/Å²) | Electronic steps |
| --- | --- | --- | --- | --- | --- |
| 1 | Ti 1 | 0.0084 0.0161 0.0085 | 2.50 | 12.188 | 25 |
| 2 | Ti 1 | 0.0140 0.0000 −0.0143 | 2.80 | 14.552 | 27 |
| 3 | Ti 9 | 0.0140 0.0000 0.0143 | 2.47 | 12.492 | 23 |
| 4 | Ti 9 | 0.0140 0.0000 −0.0143 | 2.22 | 10.462 | 51 |
| 5 | Ti 9 | 0.0000 0.0200 0.0000 | 2.51 | 13.870 | 40 |
| 6 | Ti 25 | 0.0140 0.0000 0.0143 | 1.29 | 6.927 | 27 |
| 7 | Ti 25 | 0.0140 0.0000 −0.0143 | 1.59 | 7.697 | 32 |
| 8 | Ti 25 | 0.0000 0.0200 0.0000 | 1.51 | 7.255 | 23 |
| 9 | Ge 41 | 0.0084 0.0161 0.0085 | 2.13 | 10.440 | 27 |
| 10 | Ge 41 | 0.0140 0.0000 −0.0143 | 2.93 | 12.955 | 25 |
| 11 | Ge 49 | 0.0084 0.0161 0.0085 | 2.27 | 11.124 | 40 |
| 12 | Ge 49 | 0.0140 0.0000 −0.0143 | 3.20 | 15.744 | 26 |
| 13 | Ge 57 | 0.0140 0.0000 0.0143 | 1.69 | 8.819 | 24 |
| 14 | Ge 57 | 0.0140 0.0000 −0.0143 | 2.25 | 10.422 | 26 |
| 15 | Ge 57 | 0.0000 0.0200 0.0000 | 2.12 | 10.893 | 29 |
| 16 | Ti 1 | −0.0084 −0.0161 −0.0085 | 2.48 | 12.215 | 25 |
| 17 | Ti 1 | −0.0140 0.0000 0.0143 | 3.07 | 14.652 | 29 |
| 18 | Ti 9 | −0.0140 0.0000 −0.0143 | 2.59 | 12.378 | 28 |
| 19 | Ti 9 | −0.0140 0.0000 0.0143 | 2.05 | 10.434 | 23 |
| 20 | Ti 9 | 0.0000 −0.0200 0.0000 | 2.71 | 14.322 | 40 |
| 21 | Ti 25 | −0.0140 0.0000 −0.0143 | 1.56 | 6.915 | 27 |
| 22 | Ti 25 | −0.0140 0.0000 0.0143 | 1.58 | 7.697 | 23 |
| 23 | Ti 25 | 0.0000 −0.0200 0.0000 | 1.45 | 7.136 | 24 |
| 24 | Ge 41 | −0.0084 −0.0161 −0.0085 | 2.20 | 10.686 | 30 |
| 25 | Ge 41 | −0.0140 0.0000 0.0143 | 2.36 | 13.502 | 41 |
| 26 | Ge 49 | −0.0084 −0.0161 −0.0085 | 2.30 | 11.248 | 41 |
| 27 | Ge 49 | −0.0140 0.0000 0.0143 | 3.00 | 15.216 | 32 |
| 28 | Ge 57 | −0.0140 0.0000 −0.0143 | 1.96 | 8.940 | 27 |
| 29 | Ge 57 | −0.0140 0.0000 0.0143 | 1.93 | 10.170 | 27 |
| 30 | Ge 57 | 0.0000 −0.0200 0.0000 | 2.38 | 11.331 | 22 |

## The run that the report quotes

```
DAV:  34    -0.108188780271E+04   -0.47788E-07   -0.96191E-07  7312   0.676E-03    0.344E-03
DAV:  35    -0.108188780281E+04   -0.10151E-06   -0.70490E-07  7240   0.626E-03    0.345E-03
DAV:  36    -0.108188780265E+04    0.15553E-06   -0.60603E-07  7240   0.667E-03    0.301E-03
DAV:  37    -0.108188780265E+04    0.58208E-08   -0.51969E-07  7144   0.524E-03    0.293E-03
DAV:  38    -0.108188780242E+04    0.23120E-06   -0.46900E-07  7144   0.650E-03    0.237E-03
DAV:  39    -0.108188780208E+04    0.33807E-06   -0.41824E-07  7120   0.662E-03    0.193E-03
DAV:  40    -0.108188780195E+04    0.12727E-06   -0.47746E-07  7120   0.584E-03
   1 F= -.10818878E+04 E0= -.10818109E+04  d E =-.153898E+00
```

```
  FREE ENERGIE OF THE ION-ELECTRON SYSTEM (eV)
  ---------------------------------------------------
  free  energy   TOTEN  =     -1081.88780195 eV

  energy  without entropy=    -1081.73390358  energy(sigma->0) =    -1081.81085276
 POSITION                                       TOTAL-FORCE (eV/Angst)
 -----------------------------------------------------------------------------------
      8.79897      3.18938     -0.02351        -0.000665     -0.007371     -0.012070
      2.16434      3.18938     -0.02351         0.002834     -0.000768     -0.009831
      5.48165      3.18938      3.39304         0.004751     -0.001448      0.009469
      5.48165      3.18938     -3.34602         0.009921     -0.015107      0.012835
      4.47029      9.56813      0.02351        -0.002571      0.000050      0.008433
     11.10491      9.56813      0.02351        -0.002870      0.000371      0.008678
      7.78760      9.56813     -3.39304        -0.001652     -0.004631     -0.011847
      7.78760      9.56813      3.34602        -0.002704      0.000079     -0.007951
      7.62450      1.58288     -2.25021         0.007312      0.277970      0.024552
      7.62450      1.60288      4.48885        -0.002149     -0.008686      0.006906
     10.94181      4.77588     -1.11932        -0.006034      0.005022     -0.008015
      4.30719      4.77588     -1.11932         0.001610      0.005170     -0.008674
      5.64475      7.98163      2.25021         0.001553     -0.008475     -0.006907
      5.64475      7.98163     -4.48885         0.001247     -0.007201     -0.006958
      2.32744     11.15463      1.11932         0.000650      0.005539      0.006410
      8.96207     11.15463      1.11932         0.002765      0.005394      0.011687
      5.64475     11.15463      2.25021         0.000606      0.008705     -0.007555
      5.64475     11.15463     -4.48885        -0.000718      0.004884     -0.010398
      2.32744      7.98163      1.11932         0.001645     -0.009900      0.007506
      8.96207      7.98163      1.11932         0.001511     -0.009860      0.006402
      7.62450      4.77588     -2.25021         0.000647     -0.007051      0.010976
      7.62450      4.77588      4.48885        -0.001642      0.008557      0.007278
     10.94181      1.60288     -1.11932        -0.001858     -0.012419     -0.009217
      4.30719      1.60288     -1.11932        -0.002442     -0.012559     -0.004192
      6.53992      1.19732      1.20116         0.003595     -0.001279      0.007569
      6.53992      1.19732     -5.53790         0.001498     -0.002873      0.000559
      3.22260      5.18144      2.16837         0.002133     -0.002331     -0.005487
      9.85723      5.18144      2.16837         0.004751      0.001314     -0.006013
      6.72934      7.57607     -1.20116        -0.005024     -0.002748     -0.006426
      6.72934      7.57607      5.53790        -0.004444     -0.000851     -0.006546
     10.04665     11.56019     -2.16837        -0.004806     -0.000255      0.007626
      3.41202     11.56019     -2.16837        -0.005656      0.000610      0.006138
      6.72934     11.56019     -1.20116        -0.006152     -0.002451     -0.002778
      6.72934     11.56019      5.53790        -0.005358      0.001665     -0.006820
     10.04665      7.57607     -2.16837        -0.005324     -0.001972      0.006231
      3.41202      7.57607     -2.16837        -0.004463     -0.001835      0.005760
      6.53992      5.18144      1.20116         0.004186      0.000837      0.007043
      6.53992      5.18144     -5.53790         0.004182     -0.000332      0.006890
      3.22260      1.19732      2.16837         0.009577     -0.006000     -0.008778
      9.85723      1.19732      2.16837         0.003395     -0.000769     -0.006019
      7.84489      3.18938     -4.39028        -0.009345     -0.024948      0.044435
      7.84489      3.18938      2.34878        -0.008860     -0.000245      0.007548
      4.52758      3.18938      1.02075        -0.007983      0.000543     -0.009370
     11.16220      3.18938      1.02075        -0.009609     -0.000321     -0.007528
      5.42436      9.56813      4.39028         0.008587      0.000484     -0.008583
      5.42436      9.56813     -2.34878         0.007940     -0.000459     -0.009770
      8.74168      9.56813     -1.02075         0.009179      0.000778      0.007950
      2.10705      9.56813     -1.02075         0.008544      0.000579      0.009146
      6.32466      3.18938      5.99005        -0.001310      0.000240      0.000997
      6.32466      3.18938     -0.74901         0.034467     -0.042846     -0.038148
      9.64198      3.18938     -2.62052        -0.045041     -0.029983      0.006196
      3.00735      3.18938     -2.62052         0.000154     -0.000345     -0.001381
      6.94459      9.56813     -5.99005         0.001143      0.000090     -0.000724
      6.94459      9.56813      0.74901         0.001932     -0.000445      0.000878
      3.62728      9.56813      2.62052         0.001428     -0.000448      0.000833
     10.26190      9.56813      2.62052         0.001297      0.000971      0.000999
      7.91582     12.25155     -3.61896         0.016851     -0.068411     -0.043695
      7.91582     12.25155      3.12010        -0.001853      0.005026      0.009029
      4.59851      6.88472      0.24943        -0.002269     -0.005745     -0.009458
     11.23313      6.88472      0.24943        -0.002668     -0.004833     -0.008851
      5.35343      5.87279      3.61896         0.002948      0.004363     -0.009310
      5.35343      5.87279     -3.12010         0.002503      0.007010     -0.008658
      8.67075      0.50596     -0.24943         0.022172     -0.025875      0.048345
      2.03612      0.50596     -0.24943         0.001604     -0.005049      0.009620
      5.35343      0.50596      3.61896         0.004392     -0.004843     -0.009377
      5.35343      0.50596     -3.12010        -0.032573     -0.011455     -0.015513
      8.67075      5.87279     -0.24943         0.001349      0.006983      0.007310
      2.03612      5.87279     -0.24943         0.002383      0.005029      0.009085
      7.91582      6.88472     -3.61896        -0.003346     -0.006792      0.009595
      7.91582      6.88472      3.12010        -0.002432     -0.005414      0.008812
      4.59851     12.25155      0.24943        -0.003296      0.004904     -0.008264
     11.23313     12.25155      0.24943        -0.002128      0.004460     -0.008612
 -----------------------------------------------------------------------------------
    total drift:                                0.000268     -0.000626     -0.000125
```

## Frequencies at the wave vectors that the supercell holds, in THz

(0.500, 0.500, 0.000): 3.05 3.05 3.06 3.06 3.16 3.16 3.34 3.34 3.35 3.35 3.45 3.45 3.80 3.80 3.83 3.83 4.12 4.12 4.22 4.22 4.29 4.29 4.35 4.35 4.56 4.56 4.62 4.62 4.63 4.63 4.83 4.83 4.92 4.92 5.01 5.01 5.19 5.19 5.35 5.35 5.40 5.40 5.58 5.58 5.94 5.94 5.99 5.99 6.10 6.10 6.23 6.23 6.43 6.43 6.64 6.64 6.75 6.75 6.77 6.77 6.92 6.92 7.12 7.12 7.29 7.29 7.30 7.30 7.31 7.31 7.40 7.40 7.58 7.58 7.61 7.61 7.99 7.99 8.15 8.15 8.25 8.25 8.43 8.43 8.55 8.55 8.62 8.62 8.81 8.81 8.93 8.93 9.27 9.27 9.61 9.61 9.78 9.78 9.83 9.83 9.86 9.86 10.06 10.06 10.45 10.45 10.49 10.49
